# Adsorption of hydrogen by DFT for F2-1: TiSi3PbSe9

Its self-consistent runs, the preliminary ones and those for corrections included. Energies and band edges depend on the cutoff and k-points, and different programs and functionals share no zero. A gap that is reported also takes in k-points off these meshes
| Program | Functional | Cutoff (eV) | Cell | Å³/atom | k-points | Energy (eV) | Band edges on its mesh (eV) | Pressure (GPa) | Largest force (eV/Å) |
| --- | --- | --- | --- | --- | --- | --- | --- | --- | --- |
| Our DFT code | r2scan+rvv10 | 500 | Pb4Ti4Si12Se36 | 26.591 | 5 | −262549.63234 | 6.0089 6.8569 | −0.054 | 0.0220 |
| Our DFT code | r2scan+rvv10 | 500 | Pb4Ti4Si12Se36 | 26.512 | 10 | −262549.63658 | 6.0537 6.8892 | −0.001 | 0.0016 |
| Our DFT code | r2scan+rvv10 | 500 | Pb4Ti4Si12Se36 | 26.512 | 20 | −262549.63538 | 6.0561 6.8883 | −0.000 | 0.0015 |
| Our DFT code | r2scan+rvv10 | 500 | Pb4Ti4Si12Se36 | 26.512 | 19 | −262549.63509 | 6.0561 6.8888 | −0.000 | 0.0014 |
| Our DFT code | r2scan+rvv10 | 500 | Se36Pb4Si12Ti4 | 55.293 | 6 | −262547.51002 | 0.0440 0.9180 | −0.066 | 0.0068 |
| Our DFT code | r2scan+rvv10 (spin) | 500 | Se36Pb4Si12Ti4H1 | 54.323 | 2 | −262562.95094 | 0.5802 1.0616 | −0.043 | 0.5158 |
| Our DFT code | r2scan+rvv10 (spin) | 500 | Se36Pb4Si12Ti4H1 | 54.323 | 2 | −262562.25042 |  | 0.064 | 0.8355 |
| Our DFT code | r2scan+rvv10 (spin) | 500 | Se36Pb4Si12Ti4H1 | 54.323 | 2 | −262561.95780 |  | 0.003 | 0.7784 |
| Our DFT code | r2scan+rvv10 (spin) | 500 | Se36Pb4Si12Ti4H1 | 54.323 | 2 | −262562.96925 | 0.5282 1.0416 | −0.038 | 0.4574 |
| Our DFT code | r2scan+rvv10 (spin) | 500 | Se36Pb4Si12Ti4H1 | 54.323 | 2 | −262562.29481 |  | 0.014 | 0.7505 |
| Our DFT code | r2scan+rvv10 | 500 | Se36Pb4Si12Ti4H1 | 54.323 | 2 | −262561.98165 |  | −0.008 | 0.7633 |
| Our DFT code | r2scan+rvv10 (spin) | 500 | Se36Pb4Si12Ti4H1 | 54.323 | 2 | −262561.98165 |  | −0.008 | 0.7633 |
| Our DFT code | r2scan+rvv10 (spin) | 500 | Se36Pb4Si12Ti4H1 | 54.323 | 2 | −262561.98621 |  | −0.007 | 0.7741 |
| Our DFT code | r2scan+rvv10 (spin) | 500 | Se36Pb4Si12Ti4H1 | 54.323 | 2 | −262562.15630 |  | −0.007 | 0.7379 |
| Our DFT code | r2scan+rvv10 (spin) | 500 | Se36Pb4Si12Ti4H1 | 54.323 | 6 | −262562.99260 | 0.5399 1.0283 | −0.039 | 0.4504 |
| Our DFT code | r2scan+rvv10 | 500 | Se36Pb4Si12Ti4 | 55.293 | 6 | −262547.50264 | 0.0444 0.9198 | −0.065 | 0.0117 |
| Our DFT code | r2scan+rvv10 | 500 | H2 | 975.000 | 1 | −31.80139 | −10.7587 0.1264 | 0.000 | 0.0089 |
